# A pull to the peak of the stress for S3: AlAsXeO5

Its self-consistent runs, the preliminary ones and those for corrections included. Energies and band edges depend on the cutoff and k-points, and different programs and functionals share no zero. A gap that is reported also takes in k-points off these meshes
| Program | Functional | Cutoff (eV) | Cell | Å³/atom | k-points | Energy (eV) | Band edges on its mesh (eV) | Pressure (GPa) | Largest force (eV/Å) |
| --- | --- | --- | --- | --- | --- | --- | --- | --- | --- |
| Our DFT code | r2scan+rvv10 (spin) | 500 | Al2As2Xe2O10 | 20.625 | 8 | −27312.21269 | 0.3327 2.7398 | 0.064 | 0.0472 |
| Our DFT code | r2scan+rvv10 (spin) | 500 | Al2As2Xe2O10 | 20.750 | 8 | −27312.21305 | 0.2699 2.6930 | 0.000 | 0.0008 |
| Our DFT code | r2scan+rvv10 (spin) | 500 | Al2As2Xe2O10 | 20.750 | 16 | −27312.21315 | 0.2691 2.6950 | 0.000 | 0.0008 |
| Our DFT code | r2scan+rvv10 (spin) | 500 | Al2As2Xe2O10 | 20.840 | 10 | −27312.21014 | 0.2261 2.6267 | 0.282 | 0.0005 |
| Our DFT code | r2scan+rvv10 (spin) | 500 | Al2As2Xe2O10 | 21.137 | 10 | −27312.20537 | 0.0747 2.5976 | −0.535 | 0.0018 |
| Our DFT code | r2scan+rvv10 (spin) | 500 | Al2As2Xe2O10 | 20.950 | 10 | −27312.21253 | 0.1694 2.6159 | −0.024 | 0.0015 |
| Our DFT code | r2scan+rvv10 (spin) | 500 | Al2As2Xe2O10 | 20.948 | 10 | −27312.21252 | 0.1701 2.6163 | −0.017 | 0.0015 |
| Our DFT code | r2scan+rvv10 (spin) | 500 | Al2As2Xe2O10 | 21.542 | 10 | −27312.20375 | −0.1203 2.3749 | −0.053 | 0.0003 |
| Our DFT code | r2scan+rvv10 (spin) | 500 | Al2As2Xe2O10 | 21.547 | 10 | −27312.20375 | −0.1225 2.3745 | −0.066 | 0.0004 |
| Our DFT code | r2scan+rvv10 (spin) | 500 | Al2As2Xe2O10 | 21.548 | 10 | −27312.20375 | −0.1231 2.3740 | −0.073 | 0.0013 |
| Our DFT code | r2scan+rvv10 (spin) | 500 | Al2As2Xe2O10 | 22.347 | 10 | −27312.18060 | −0.4846 2.0730 | −0.075 | 0.0010 |
| Our DFT code | r2scan+rvv10 (spin) | 500 | Al2As2Xe2O10 | 22.358 | 10 | −27312.18062 | −0.4892 2.0719 | −0.103 | 0.0013 |
| Our DFT code | r2scan+rvv10 (spin) | 500 | Al2As2Xe2O10 | 22.361 | 10 | −27312.18061 | −0.4908 2.0720 | −0.110 | 0.0015 |
| Our DFT code | r2scan+rvv10 (spin) | 500 | Al2As2Xe2O10 | 23.172 | 10 | −27312.15231 | −0.8332 1.7909 | −0.077 | 0.0011 |
| Our DFT code | r2scan+rvv10 (spin) | 500 | Al2As2Xe2O10 | 23.188 | 10 | −27312.15235 | −0.8394 1.7903 | −0.111 | 0.0020 |
| Our DFT code | r2scan+rvv10 (spin) | 500 | Al2As2Xe2O10 | 24.014 | 10 | −27312.12809 | −1.1316 1.5294 | −0.054 | 0.0014 |
| Our DFT code | r2scan+rvv10 (spin) | 500 | Al2As2Xe2O10 | 24.027 | 10 | −27312.12811 | −1.1363 1.5287 | −0.081 | 0.0014 |
| Our DFT code | r2scan+rvv10 (spin) | 500 | Al2As2Xe2O10 | 23.601 | 10 | −27312.13923 | −1.0011 1.6574 | −0.085 | 0.0002 |
| Our DFT code | r2scan+rvv10 (spin) | 500 | Al2As2Xe2O10 | 23.608 | 10 | −27312.13925 | −1.0037 1.6572 | −0.099 | 0.0008 |
| Our DFT code | r2scan+rvv10 (spin) | 500 | Al2As2Xe2O10 | 22.774 | 10 | −27312.16651 | −0.6681 1.9285 | −0.119 | 0.0013 |
| Our DFT code | r2scan+rvv10 (spin) | 500 | Al2As2Xe2O10 | 22.773 | 10 | −27312.16651 | −0.6677 1.9287 | −0.115 | 0.0011 |
| Our DFT code | r2scan+rvv10 (spin) | 500 | Al2As2Xe2O10 | 23.398 | 10 | −27312.14556 | −0.9234 1.7232 | −0.105 | 0.0002 |
